# A search for the whole electrode reaction for F1-1: KRbV3AgO9

Its self-consistent runs, the preliminary ones and those for corrections included. Energies and band edges depend on the cutoff and k-points, and different programs and functionals share no zero
| Program | Functional | Cutoff (eV) | Cell | Å³/atom | k-points | Energy (eV) | Pressure (GPa) | Largest force (eV/Å) |
| --- | --- | --- | --- | --- | --- | --- | --- | --- |
| VASP | r2scan+rvv10 (spin) | 500 | Rb4V4O12 | 17.173 | 8 | −247.30360 |  | 0.6226 |
| VASP | r2scan+rvv10 | 600 | Rb4V4O12 | 16.701 | 5 | −247.43770 | −0.048 | 0.0117 |
| VASP | r2scan+rvv10 | 600 | Rb4V4O12 | 16.701 | 22 | −247.43784 | −0.063 | 0.0124 |
| VASP | r2scan+rvv10 (spin) | 500 | K2V4Ag2O12 | 14.978 | 9 | −230.82541 |  | 0.5383 |
| VASP | r2scan+rvv10 | 600 | K2V4Ag2O12 | 14.632 | 6 | −231.00874 | −0.023 | 0.0304 |
| VASP | r2scan+rvv10 | 600 | K2V4Ag2O12 | 14.632 | 24 | −231.00837 | −0.032 | 0.0303 |
| VASP | r2scan+rvv10 (spin) | 500 | V2Ag6O8 | 14.434 | 9 | −210.65003 |  | 0.3415 |
| VASP | r2scan+rvv10 | 600 | V2Ag6O8 | 14.088 | 6 | −210.84036 | 0.165 | 0.0288 |
| VASP | r2scan+rvv10 | 600 | V2Ag6O8 | 14.088 | 34 | −210.84067 | 0.189 | 0.0289 |
| VASP | r2scan+rvv10 (spin) | 500 | K4V4O12 | 15.663 | 8 | −216.45927 |  | 0.6091 |
| VASP | r2scan+rvv10 | 600 | K4V4O12 | 15.178 | 6 | −216.59901 | −0.028 | 0.0071 |
| VASP | r2scan+rvv10 | 600 | K4V4O12 | 15.178 | 22 | −216.59818 | −0.029 | 0.0053 |
| VASP | r2scan+rvv10 (spin) | 500 | Rb3V5O14 | 15.825 | 8 | −264.05617 |  | 0.8256 |
| VASP | r2scan+rvv10 | 600 | Rb3V5O14 | 15.190 | 4 | −264.22837 | −0.031 | 0.0129 |
| VASP | r2scan+rvv10 | 600 | Rb3V5O14 | 15.190 | 16 | −264.22981 | −0.004 | 0.0149 |
| VASP | r2scan+rvv10 (spin) | 500 | Li16Ag10 | 16.644 | 4 | −255.78472 |  | 0.0268 |
| VASP | r2scan+rvv10 | 600 | Li16Ag10 | 16.288 | 4 | −256.07207 | 0.005 | 0.0150 |
| VASP | r2scan+rvv10 (spin) | 500 | Li16Ag10 | 16.288 | 8 | −255.66946 |  | 0.0608 |
| VASP | r2scan+rvv10 | 500 | Li16Ag10 | 16.288 | 8 | −255.66945 |  | 0.0631 |
| VASP | r2scan+rvv10 | 600 | Li16Ag10 | 16.288 | 10 | −255.95654 | 0.003 | 0.0563 |
| VASP | r2scan+rvv10 (spin) | 500 | Li2O1 | 7.961 | 16 | −19.90133 |  | 0.0000 |
| VASP | r2scan+rvv10 | 600 | Li2O1 | 7.968 | 10 | −19.90801 | 0.002 | 0.0000 |
| VASP | r2scan+rvv10 | 600 | Li2O1 | 7.968 | 35 | −19.90823 | 0.003 | 0.0000 |
| VASP | r2scan+rvv10 (spin) | 500 | K1 | 78.046 | 8 | −8.09404 |  | 0.0000 |
| VASP | r2scan+rvv10 (spin) | 600 | K1 | 74.978 | 16 | −8.14688 | 0.006 | 0.0000 |
| VASP | r2scan+rvv10 (spin) | 600 | K1 | 75.106 | 16 | −8.14689 | 0.002 | 0.0000 |
| VASP | r2scan+rvv10 | 600 | K1 | 74.978 | 56 | −8.15328 | −0.002 | 0.0000 |
| VASP | r2scan+rvv10 (spin) | 500 | Rb1 | 95.681 | 12 | −15.84142 |  | 0.0000 |
| VASP | r2scan+rvv10 | 600 | Rb1 | 92.631 | 27 | −15.85300 | 0.000 | 0.0000 |
| VASP | r2scan+rvv10 | 600 | Rb1 | 92.631 | 126 | −15.86343 | −0.000 | 0.0000 |
| VASP | r2scan+rvv10 (spin) | 500 | V1 | 13.264 | 20 | −15.78391 |  | 0.0000 |
| VASP | r2scan+rvv10 (spin) | 600 | V1 | 13.171 | 56 | −15.80144 | 0.164 | 0.0000 |
| VASP | r2scan+rvv10 (spin) | 600 | V1 | 13.171 | 56 | −15.80144 | 0.167 | 0.0000 |
| VASP | r2scan+rvv10 (spin) | 500 | V1 | 13.171 | 120 | −15.79178 |  | 0.0000 |
| VASP | r2scan+rvv10 | 500 | V1 | 13.171 | 120 | −15.79178 |  | 0.0000 |
| VASP | r2scan+rvv10 (spin) | 500 | V2 | 13.171 | 70 | −31.56996 |  | 0.0000 |
| VASP | r2scan+rvv10 | 500 | V1 | 13.171 | 125 | −15.78617 |  | 0.0000 |
| VASP | r2scan+rvv10 (spin) | 500 | V2 | 13.171 | 333 | −31.57488 |  | 0.0000 |
| VASP | r2scan+rvv10 | 500 | V1 | 13.171 | 145 | −15.78752 |  | 0.0000 |
| VASP | r2scan+rvv10 | 600 | V1 | 13.171 | 286 | −15.80211 | −0.008 | 0.0000 |
